# Inelastic neutron scattering: CaCu5P4O16, polymorph S29

The nominal charges in CaCu5P4O16 are Ca +2, Cu +2, P +5 and O -2.

Inelastic neutron scattering of polymorph S29: peaks of a powder's coherent one-phonon spectrum at 20 K, from the learned potential's phonons, averaged over Q from 2 to 10 1/Å
A peak is a bin, 1.30 meV wide, that stands over three combined standard errors above the dip between it and any higher one. The search starts after the first bin that lies wholly above 0.1 THz, and at most the ten highest are listed.
| Energy (meV) | THz | S (fm² per meV and atom) | Standard error of S over ten batches of directions |
| --- | --- | --- | --- |
| 9.7 | 2.36 | 0.1068 | ±0.0025 |
| 14.9 | 3.61 | 0.0848 | ±0.0025 |
| 22.7 | 5.50 | 0.0821 | ±0.0009 |
| 33.1 | 8.01 | 0.0639 | ±0.0014 |
| 44.8 | 10.84 | 0.0275 | ±0.0008 |
| 52.6 | 12.73 | 0.0304 | ±0.0006 |
| 55.2 | 13.36 | 0.0341 | ±0.0007 |
| 69.5 | 16.81 | 0.0285 | ±0.0004 |
| 82.5 | 19.96 | 0.0229 | ±0.0003 |
| 121.5 | 29.38 | 0.0251 | ±0.0003 |

Limits and warnings
The bars cover the sampling alone. Incoherent scattering, absorption, scattering by several phonons and the modes' widths are left out, as is which Q and E an instrument can reach.
No separate long-range electric term is added to the phonons, so the splitting of longitudinal from transverse optical modes is missing at Γ and rough near it.
The potential has no spins, and magnetic scattering is left out.

Wall time and hardware
The phonons, the pair distributions and the neutron spectra together, in the learned potential, for S29 (52 atoms in the cell): 149 s on one H100 and 20 CPU cores, both shared with up to five other calculations.
